# The study of a defect for S1: ZrBClO3

Its self-consistent runs, the preliminary ones and those for corrections included. Energies and band edges depend on the cutoff and k-points, and different programs and functionals share no zero. A gap that is reported also takes in k-points off these meshes
| Program | Functional | Cutoff (eV) | Cell | Å³/atom | k-points | Energy (eV) | Band edges on its mesh (eV) | Pressure (GPa) | Largest force (eV/Å) |
| --- | --- | --- | --- | --- | --- | --- | --- | --- | --- |
| Our DFT code | r2scan+rvv10 | 500 | Zr4B4O12Cl4 | 14.894 | 12 | −28589.42952 | 3.8818 8.1575 | 0.048 | 0.1000 |
| Our DFT code | r2scan+rvv10 | 500 | Zr4B4O12Cl4 | 14.870 | 12 | −28589.43051 | 3.9004 8.1820 | 0.001 | 0.0041 |
| Our DFT code | r2scan+rvv10 | 500 | Zr4B4O12Cl4 | 14.870 | 30 | −28589.43048 | 3.9004 8.1887 | 0.001 | 0.0041 |
| Our DFT code | r2scan (the frozen core as stored) | 500 | Zr4B4O12Cl4 | 14.870 | 12 | −28601.87311 | 3.9050 8.2007 | 0.784 | 0.0493 |
| Our DFT code | r2scan (the frozen core as stored) | 500 | Zr4B4O12Cl4 | 14.870 | 30 | −28601.87307 | 3.9050 8.2069 | 0.784 | 0.0493 |
| Our DFT code | r2scan (the frozen core as stored) | 500 | Zr4B4O12Cl4 | 14.870 | 30 | −28601.87307 | 3.9050 8.2069 |  |  |
| Our DFT code | hse06 (the frozen core as stored) | 500 | Zr4B4O12Cl4 | 14.870 | 8 | −28531.77750 | 3.2126 8.5750 |  |  |
| Our DFT code | r2scan (the frozen core as stored) | 500 | Zr4B4O12Cl4 | 14.870 | 16 | −28601.87308 | 3.9050 8.2007 | 0.784 | 0.0493 |
| VASP | r2scan | 420 | Zr4B4O12Cl4 | 14.870 | 16 | −286.31149 |  | −0.588 | 0.0929 |
| VASP | r2scan+rvv10 | 420 | Zr4B4O12Cl4 | 14.870 | 16 | −281.97720 |  | −1.395 | 0.0978 |
| Our DFT code | r2scan | 500 | Zr4B4O12Cl4 | 14.870 | 12 | −28601.85475 | 3.9094 8.2044 | 0.851 | 0.0391 |
| Our DFT code | r2scan | 500 | Zr4B4O12Cl4 | 14.870 | 30 | −28601.85471 | 3.9094 8.2106 | 0.851 | 0.0391 |
| Our DFT code | r2scan | 500 | Zr4B4O12Cl4 | 14.870 | 12 | −28601.85475 | 3.9094 8.2044 |  |  |
| Our DFT code | r2scan | 500 | Zr4B4O12Cl4 | 14.870 | 19 | −28601.85475 | 3.9094 8.2043 |  |  |
| VASP | r2scan+rvv10 | 420 | B12 | 7.224 | 32 | −87.84934 |  | 0.041 | 0.0627 |
| VASP | r2scan+rvv10 | 420 | Cl2 | 764.940 | 1 | −11.49455 |  | −0.019 | 0.2117 |
| VASP | r2scan+rvv10 | 420 | Zr2 | 23.496 | 105 | −45.06842 |  | −0.802 | 0.0000 |
| Our DFT code | r2scan+rvv10 (spin) | 500 | Zr2Cl8 | 30.269 | 14 | −17070.99200 | 0.5355 4.6631 | −0.728 | 0.0610 |
| Our DFT code | r2scan+rvv10 | 500 | Zr2Cl8 | 27.239 | 11 | −17071.08662 | 1.6629 5.5884 | 0.002 | 0.0091 |
| Our DFT code | r2scan+rvv10 | 500 | Zr2Cl8 | 27.239 | 50 | −17071.08694 | 1.6628 5.5951 | 0.001 | 0.0087 |
| Our DFT code | r2scan+rvv10 (spin) | 500 | Zr4O8 | 11.830 | 26 | −21345.06110 | 10.0287 14.2451 | −1.593 | 0.0627 |
| Our DFT code | r2scan+rvv10 | 500 | Zr4O8 | 11.681 | 17 | −21345.07389 | 10.1888 14.4556 | −0.005 | 0.0308 |
| Our DFT code | r2scan+rvv10 | 500 | Zr4O8 | 11.681 | 87 | −21345.07389 | 10.1888 14.3475 | −0.004 | 0.0307 |
| Our DFT code | r2scan+rvv10 (spin) | 500 | Zr1B2 | 10.289 | 32 | −4509.73639 |  | −1.075 | 0.0000 |
| Our DFT code | r2scan+rvv10 | 500 | Zr1B2 | 10.244 | 60 | −4509.72231 |  | 0.051 | 0.0000 |
| Our DFT code | r2scan+rvv10 (spin) | 420 | Zr1B2 | 10.244 | 96 | −4509.72760 |  | −0.027 | 0.0000 |
| Our DFT code | r2scan+rvv10 | 420 | Zr1B2 | 10.244 | 96 | −4509.72760 |  | −0.027 | 0.0000 |
| Our DFT code | r2scan+rvv10 | 500 | Zr1B2 | 10.244 | 480 | −4509.73419 |  | −0.008 | 0.0000 |
| Our DFT code | r2scan+rvv10 (spin) | 420 | Zr1B2 | 10.244 | 96 | −4508.75002 |  | 5.838 | 0.0000 |

Its other runs
| Program | Run | Functional | Cutoff or basis | Atoms | k-mesh | Charge | Energy (eV) | Levels round the gap (eV) |
| --- | --- | --- | --- | --- | --- | --- | --- | --- |
| VASP | supercell | pbesol | 420 eV | 48 | one point |  | −399.40312 | 1.258 1.422 5.373 5.478 |
| VASP | supercell | pbesol | 420 eV | 48 | one point | -1 | −399.50887 | 1.309 1.653 5.199 5.345 |
| VASP | supercell | pbesol | 420 eV | 48 | one point | +1 | −402.27607 | 1.034 1.178 1.225 5.215 |
| VASP | supercell | pbesol | 420 eV | 48 | one point | +1 | −402.27424 | 1.035 1.181 1.228 5.218 |
| VASP | supercell | pbesol | 420 eV | 48 | one point | +1 | −402.26738 | 1.038 1.179 1.226 5.217 |
| VASP | supercell | pbesol | 420 eV | 48 | one point |  | −401.14011 | 1.119 1.275 5.229 5.323; 1.161 1.294 1.583 5.229 |
| VASP | supercell | pbesol | 420 eV | 48 | one point |  | −401.13771 | 1.133 1.271 5.231 5.326; 1.171 1.294 1.602 5.231 |
| VASP | supercell | r2scan+rvv10 | 420 eV | 48 | one point |  | −563.95045 | 0.976 1.135 5.570 5.679 |
| VASP | supercell | r2scan+rvv10 | 420 eV | 48 | one point | -1 | −560.51109 | 0.999 1.365 5.401 5.538 |
| VASP | supercell distorted for a carrier | pbesol | 420 eV | 48 | one point | -1 | −398.23789 | 3.122 3.447 5.089 5.199 |
| VASP | supercell distorted for a carrier | pbesol | 420 eV | 48 | one point | -1 | −398.63667 | 1.733 2.398 5.131 5.256 |
| VASP | supercell distorted for a carrier | pbesol | 420 eV | 48 | one point | -1 | −398.52590 | 2.762 3.482 5.076 5.249 |
| VASP | supercell distorted for a carrier | pbesol | 420 eV | 48 | one point | -1 | −398.52477 | 2.760 3.483 5.079 5.253 |
| VASP | supercell distorted for a carrier | pbesol | 420 eV | 48 | one point | -1 | −398.63624 | 1.730 2.398 5.132 5.261 |
| VASP | supercell distorted for a carrier | r2scan+rvv10 | 420 eV | 48 | one point | -1 | −559.43503 | 2.680 3.377 5.265 5.451 |
| VASP | supercell | pbesol | 420 eV | 48 | one point | -1 | −399.51023 | 1.308 1.672 5.197 5.346 |
| VASP | supercell | pbesol | 420 eV | 48 | one point |  | −399.39888 | 1.258 1.423 5.370 5.472 |
